# A search for the whole electrode reaction for S1: Ho2Re3H18

Its self-consistent runs, the preliminary ones and those for corrections included. Energies and band edges depend on the cutoff and k-points, and different programs and functionals share no zero
| Program | Functional | Cutoff (eV) | Cell | Å³/atom | k-points | Energy (eV) | Pressure (GPa) | Largest force (eV/Å) |
| --- | --- | --- | --- | --- | --- | --- | --- | --- |
| VASP | r2scan+rvv10 (spin) | 500 | H2 | 11.780 | 30 | −6.81535 |  | 0.0908 |
| VASP | r2scan+rvv10 | 600 | H2 | 12.342 | 18 | −6.82594 | −0.005 | 0.0026 |
| VASP | r2scan+rvv10 | 600 | H2 | 92.853 | 18 | −6.81724 | 0.263 | 0.1970 |
| VASP | r2scan+rvv10 | 600 | H2 | 9.983 | 6 | −6.82698 | 0.057 | 0.0300 |
| VASP | r2scan+rvv10 | 600 | H2 | 14.254 | 22 | −6.82505 | −0.001 | 0.0010 |
| VASP | r2scan+rvv10 | 600 | H2 | 11.617 | 18 | −6.82567 | −0.029 | 0.0146 |
| VASP | r2scan+rvv10 (spin, 4f in the core) | 500 | Ho6H18 | 9.370 | 7 | −275.00282 |  | 0.0249 |
| VASP | r2scan+rvv10 (4f in the core) | 600 | Ho6H18 | 9.184 | 12 | −275.09322 | 0.017 | 0.0077 |
| VASP | r2scan+rvv10 (4f in the core) | 600 | Ho6H18 | 9.184 | 24 | −275.09274 | −0.050 | 0.0194 |
| VASP | r2scan+rvv10 (4f in the core) | 600 | Ho6H18 | 9.184 | 19 | −275.09224 | −0.052 | 0.0181 |
| VASP | r2scan+rvv10 (spin) | 500 | Re8H1 | 13.350 | 12 | −434.31283 |  | 0.3173 |
| VASP | r2scan+rvv10 | 600 | Re8H1 | 13.187 | 14 | −434.35715 | 0.061 | 0.0054 |
| VASP | r2scan+rvv10 (spin) | 500 | Re8H1 | 13.187 | 31 | −434.25997 |  | 0.2995 |
| VASP | r2scan+rvv10 | 500 | Re8H1 | 13.187 | 31 | −434.25997 |  | 0.2996 |
| VASP | r2scan+rvv10 | 600 | Re8H1 | 13.187 | 56 | −434.33522 | −0.160 | 0.2633 |
| VASP | r2scan+rvv10 | 600 | Re8H1 | 13.212 | 56 | −434.36117 | −0.028 | 0.0090 |
| VASP | r2scan+rvv10 (spin) | 500 | H4 | 16.113 | 15 | −13.61795 |  | 0.0800 |
| VASP | r2scan+rvv10 | 600 | H4 | 82.450 | 12 | −13.63370 | 0.179 | 0.0943 |
| VASP | r2scan+rvv10 (spin) | 500 | H4 | 13.946 | 24 | −13.63070 |  | 0.0919 |
| VASP | r2scan+rvv10 | 600 | H4 | 11.518 | 16 | −13.65658 | 0.007 | 0.0061 |
| VASP | r2scan+rvv10 | 600 | H4 | 12.527 | 18 | −13.65718 | −0.003 | 0.0024 |
| VASP | r2scan+rvv10 | 600 | H4 | 12.527 | 80 | −13.65719 | −0.222 | 0.0023 |
| VASP | r2scan+rvv10 (spin, 4f in the core) | 500 | Ho1H2 | 11.312 | 10 | −41.87398 |  | 0.0000 |
| VASP | r2scan+rvv10 (spin, 4f in the core) | 600 | Ho1H2 | 11.221 | 16 | −41.92800 | 0.000 | 0.0000 |
| VASP | r2scan+rvv10 (spin, 4f in the core) | 600 | Ho1H2 | 11.221 | 16 | −41.92800 | 0.001 | 0.0000 |
| VASP | r2scan+rvv10 (spin, 4f in the core) | 500 | Ho1H2 | 11.221 | 35 | −41.91676 |  | 0.0000 |
| VASP | r2scan+rvv10 (4f in the core) | 500 | Ho1H2 | 11.221 | 35 | −41.91673 |  | 0.0000 |
| VASP | r2scan+rvv10 (4f in the core) | 600 | Ho1H2 | 11.221 | 120 | −41.92747 | 0.028 | 0.0000 |
| VASP | r2scan+rvv10 (spin) | 500 | Li1H1 | 8.104 | 20 | −8.42751 |  | 0.0000 |
| VASP | r2scan+rvv10 | 600 | Li1H1 | 8.014 | 16 | −8.43561 | 0.008 | 0.0000 |
| VASP | r2scan+rvv10 | 600 | Li1H1 | 8.014 | 56 | −8.43626 | −0.307 | 0.0000 |
| VASP | r2scan+rvv10 (spin, 4f in the core) | 500 | Ho4Re8 | 18.481 | 8 | −564.56381 |  | 0.0854 |
| VASP | r2scan+rvv10 (4f in the core) | 600 | Ho4Re8 | 18.233 | 8 | −564.68580 | 0.007 | 0.0038 |
| VASP | r2scan+rvv10 (spin, 4f in the core) | 500 | Ho4Re8 | 18.233 | 21 | −564.61155 |  | 0.0361 |
| VASP | r2scan+rvv10 (4f in the core) | 500 | Ho4Re8 | 18.233 | 21 | −564.61155 |  | 0.0358 |
| VASP | r2scan+rvv10 (4f in the core) | 600 | Ho4Re8 | 18.233 | 30 | −564.69636 | −0.072 | 0.0087 |
